# Thermoelectric transport: TbPrHf2F14, polymorph F2

The nominal charges in TbPrHf2F14 are Tb +3, Pr +3, Hf +4 and F -1.

Seebeck coefficient from the bands alone at 300 K, by net doping, for S18 with a gap of 7.70 eV, in μV/K (VASP, r²SCAN without spin–orbit coupling; BoltzTraP2; ± is the largest change with a tenth of the k-points left out)
| State | Carriers | 10¹⁸ per cm³ | 10¹⁹ | 10²⁰ | 10¹⁹, with the rate following the density of states |
| --- | --- | --- | --- | --- | --- |
| S18 | electrons (too heavy for band transport) | −678 | −479 ± 1 | −282 | −458 |

Flat bands
The holes of S18 have a mass over 30, so a band's Seebeck coefficient doesn't apply to them.

No power factor or zT
Neither is given for holes and electrons, since their scattering wasn't calculated.
